# Local structure and the atoms' vibrations: Li4Fe2SnBr14, polymorph S72

The nominal charges in Li4Fe2SnBr14 are Li +1, Fe +3, Sn +4 and Br -1.

Local structure and the atoms' vibrations of polymorph S72: near contacts, from the learned potential's harmonic phonons
| Pair | Contacts in the primitive cell | Mean length (Å) | Static variance (Å²) | Thermal σ² at 20 K (Å²) | At 300 K | Range of lengths (Å) | Range of σ² at 300 K |
| --- | --- | --- | --- | --- | --- | --- | --- |
| Li–Br | 24 | 2.680 | 0.0004 | 0.0118 | 0.0280 | 2.657 to 2.704 | 0.0241 to 0.0326 |
| Fe–Br | 12 | 2.551 | 0.0066 | 0.0030 | 0.0090 | 2.447 to 2.645 | 0.0056 to 0.0124 |
| Sn–Br | 6 | 2.596 | 0.0001 | 0.0018 | 0.0044 | 2.583 to 2.602 | 0.0042 to 0.0045 |

The atoms' vibrations in S72, where β is the reduced partition function ratio for a nominal isotope one unit heavier than the element's mean mass
| Element | Kinetic energy at 300 K (meV) | Mean force constant (N/m) | 1000 ln β per mass unit at 300 K | At 600 K |
| --- | --- | --- | --- | --- |
| Li | 43.30 | 26 | 22.01 | 5.61 |
| Fe | 41.32 | 115 | 1.73 | 0.44 |
| Br | 39.89 | 71 | 0.53 | 0.13 |
| Sn | 40.96 | 209 | 0.70 | 0.18 |

Limits and warnings
The motion is harmonic, so the peaks are symmetric. These values have no error bar of their own.
The potential has no spins, so magnetic order, its heat capacity and its coupling to the lattice are left out.
In S72 46% of the rms force at 600 K isn't harmonic, so its values at that temperature and above are rough.
For Li in S72 47% of the rms force isn't harmonic at 300 K, so that element's motion is rough from there.
No separate long-range electric term is added to the phonons, so the splitting of longitudinal from transverse optical modes is missing at Γ and rough near it.

Wall time and hardware
The phonons, the pair distributions and the neutron spectra together, in the learned potential, for S72 (21 atoms in the cell): 8 s on one H100 and 20 CPU cores, both shared with up to five other calculations.
